# A search for hops corrected by DFT for F1-1: K3Na7Li8Si6O3F36

Its self-consistent runs
| Program | Functional | Cutoff (eV) | Cell | Å³/atom | k-points | Energy (eV) | Pressure (GPa) | Largest force (eV/Å) |
| --- | --- | --- | --- | --- | --- | --- | --- | --- |
| VASP | r2scan+rvv10 (charge +1) | 600 | K6Na14Li17Si12O6F72 | 11.617 | 1 | −919.35883 | −0.680 | 0.2282 |
| VASP | r2scan+rvv10 (charge +1) | 600 | K6Na14Li17Si12O6F72 | 11.617 | 1 | −919.41422 | −0.635 | 0.1123 |
| VASP | r2scan+rvv10 (charge +1) | 600 | K6Na14Li17Si12O6F72 | 11.617 | 1 | −918.82270 | −0.642 | 0.2267 |
| VASP | r2scan+rvv10 (charge +1) | 600 | K6Na14Li17Si12O6F72 | 11.617 | 1 | −918.86980 | −0.659 | 0.0621 |
| VASP | r2scan+rvv10 (charge +1) | 600 | K6Na14Li17Si12O6F72 | 11.617 | 1 | −918.83800 | −0.789 | 0.3637 |
| VASP | r2scan+rvv10 (charge +1) | 600 | K6Na14Li17Si12O6F72 | 11.617 | 1 | −918.91724 | −0.731 | 0.1838 |
| VASP | r2scan+rvv10 (charge +1) | 600 | K6Na14Li17Si12O6F72 | 11.617 | 1 | −918.94442 | −0.749 | 0.1335 |
| VASP | r2scan+rvv10 (charge +1) | 600 | K6Na14Li17Si12O6F72 | 11.617 | 1 | −919.00221 | −0.787 | 0.2782 |
| VASP | r2scan+rvv10 (charge +1) | 600 | K6Na14Li17Si12O6F72 | 11.617 | 1 | −919.10591 | −0.815 | 0.3581 |
| VASP | r2scan+rvv10 (charge +1) | 600 | K6Na14Li17Si12O6F72 | 11.617 | 1 | −919.15097 | −0.796 | 0.1608 |
| VASP | r2scan+rvv10 (charge +1) | 600 | K6Na14Li17Si12O6F72 | 11.617 | 1 | −919.18667 | −0.744 | 0.2356 |
| VASP | r2scan+rvv10 (charge +1) | 600 | K6Na14Li17Si12O6F72 | 11.617 | 1 | −919.19645 | −0.735 | 0.1406 |
| VASP | r2scan+rvv10 (charge +1) | 600 | K6Na14Li17Si12O6F72 | 11.617 | 1 | −918.97633 | −1.048 | 0.1615 |
| VASP | r2scan+rvv10 (charge +1) | 600 | K6Na14Li17Si12O6F72 | 11.617 | 1 | −919.00099 | −0.932 | 0.0518 |
| VASP | r2scan+rvv10 (charge +1) | 600 | K6Na14Li17Si12O6F72 | 11.617 | 1 | −919.19626 | −0.898 | 0.1756 |
| VASP | r2scan+rvv10 (charge +1) | 600 | K6Na14Li17Si12O6F72 | 11.617 | 1 | −919.23360 | −0.782 | 0.0927 |
| VASP | r2scan+rvv10 (charge +1) | 600 | K6Na14Li17Si12O6F72 | 11.617 | 1 | −919.12764 | −0.731 | 0.1758 |
| VASP | r2scan+rvv10 (charge +1) | 600 | K6Na14Li17Si12O6F72 | 11.617 | 1 | −919.18524 | −0.583 | 0.0947 |
| VASP | r2scan+rvv10 (charge +1) | 600 | K6Na14Li17Si12O6F72 | 11.617 | 1 | −919.08643 | −1.036 | 0.1435 |
| VASP | r2scan+rvv10 (charge +1) | 600 | K6Na14Li17Si12O6F72 | 11.617 | 1 | −919.11376 | −0.928 | 0.0441 |
| VASP | r2scan+rvv10 (charge +1) | 600 | K6Na14Li17Si12O6F72 | 11.617 | 1 | −918.65788 | −0.974 | 0.3485 |
| VASP | r2scan+rvv10 (charge +1) | 600 | K6Na14Li17Si12O6F72 | 11.617 | 1 | −918.71555 | −0.888 | 0.1848 |
